# Local structure and the atoms' vibrations: MnSn4HN3, polymorph S1685

The nominal charges in MnSn4HN3 are Mn +2, Sn +2, H -1 and N -3.

Local structure and the atoms' vibrations of polymorph S1685: near contacts, from the learned potential's harmonic phonons
| Pair | Contacts in the primitive cell | Mean length (Å) | Static variance (Å²) | Thermal σ² at 20 K (Å²) | At 300 K | Range of lengths (Å) | Range of σ² at 300 K |
| --- | --- | --- | --- | --- | --- | --- | --- |
| H–N | 2 | 1.020 | 0.0000 | 0.0052 | 0.0052 | 1.019 to 1.021 | 0.0052 to 0.0052 |
| N–N | 1 | 1.099 | 0.0000 | 0.0010 | 0.0010 | 1.099 to 1.099 | 0.0010 to 0.0010 |
| Mn–N | 6 | 1.999 | 0.0000 | 0.0039 | 0.0059 | 1.988 to 2.008 | 0.0056 to 0.0062 |
| Sn–N | 8 | 2.173 | 0.0003 | 0.0031 | 0.0043 | 2.141 to 2.187 | 0.0042 to 0.0044 |

The atoms' vibrations in S1685, where β is the reduced partition function ratio for a nominal isotope one unit heavier than the element's mean mass
| Element | Kinetic energy at 300 K (meV) | Mean force constant (N/m) | 1000 ln β per mass unit at 300 K | At 600 K |
| --- | --- | --- | --- | --- |
| H | 149.96 | 244 | 2141.87 | 860.03 |
| N | 59.78 | 436 | 54.13 | 18.70 |
| Mn | 41.68 | 132 | 2.01 | 0.52 |
| Sn | 39.73 | 93 | 0.31 | 0.08 |

Limits and warnings
The motion is harmonic, so the peaks are symmetric. These values have no error bar of their own.
For these phonons DFT's structure of S1685 was relaxed afresh in the learned potential, which changed it by 1.1% in volume and up to 0.41 Å in an atom's place. The phonons are those of the result, which can differ from the search's structure too.
With the force constants interpolated between the supercell's own wave vectors, S1685 has imaginary modes down to 0.38i THz, which are left out of any sum that meets them. At q = (−1/2, −1/2, 1/2) in the conventional cell's reciprocal axes, interpolation gives 0.38i THz, and a supercell that holds that wave vector gives 0.37i THz. So the structure may distort when cold, and values that hang on the lowest modes are unsure.
The potential has no spins, so magnetic order, its heat capacity and its coupling to the lattice are left out.
In S1685 88% of the rms force at 100 K isn't harmonic, so its values at that temperature and above are rough.
No separate long-range electric term is added to the phonons, so the splitting of longitudinal from transverse optical modes is missing at Γ and rough near it.
Hydrogen's ln β is rough, since it is first order in a mass that doubles.

Wall time and hardware
The phonons, the pair distributions and the neutron spectra together, in the learned potential, for S1685 (18 atoms in the cell): 23 s on one H100 and 20 CPU cores, both shared with up to five other calculations.
